# A pull to the peak of the stress for F3-1: KH2Pb2AuO4

Its self-consistent runs, the preliminary ones and those for corrections included. Energies and band edges depend on the cutoff and k-points, and different programs and functionals share no zero. A gap that is reported also takes in k-points off these meshes
| Program | Functional | Cutoff (eV) | Cell | Å³/atom | k-points | Energy (eV) | Band edges on its mesh (eV) | Pressure (GPa) | Largest force (eV/Å) |
| --- | --- | --- | --- | --- | --- | --- | --- | --- | --- |
| Our DFT code | r2scan+rvv10 | 500 | K4Pb8Au4O16H8 | 15.962 | 8 | −163371.54387 | 6.9590 9.3822 | 0.003 | 0.0044 |
| Our DFT code | r2scan+rvv10 | 500 | K4Pb8Au4O16H8 | 15.962 | 25 | −163371.54364 | 7.0651 9.3778 | 0.003 | 0.0043 |
| Our DFT code | r2scan+rvv10 | 500 | K4Pb8Au4O16H8 | 16.032 | 10 | −163371.53443 | 6.9763 9.3325 | −0.201 | 0.0014 |
| Our DFT code | r2scan+rvv10 | 500 | K4Pb8Au4O16H8 | 16.192 | 10 | −163371.52348 | 6.8407 9.2289 | −0.406 | 0.0005 |
| Our DFT code | r2scan+rvv10 | 500 | K4Pb8Au4O16H8 | 16.192 | 10 | −163371.52573 | 6.8491 9.2355 | −0.438 | 0.0004 |
| Our DFT code | r2scan+rvv10 | 500 | K4Pb8Au4O16H8 | 16.031 | 10 | −163371.52680 | 6.9750 9.3290 | −0.178 | 0.0011 |
| Our DFT code | r2scan+rvv10 | 500 | K4Pb8Au4O16H8 | 15.957 | 10 | −163371.53629 | 7.0427 9.3843 | −0.105 | 0.0013 |
| Our DFT code | r2scan+rvv10 | 500 | K4Pb8Au4O16H8 | 15.961 | 10 | −163371.53631 | 7.0390 9.3808 | −0.112 | 0.0010 |
| Our DFT code | r2scan+rvv10 | 500 | K4Pb8Au4O16H8 | 15.942 | 10 | −163371.47870 | 7.0337 9.4102 | −0.143 | 0.0013 |
| Our DFT code | r2scan+rvv10 | 500 | K4Pb8Au4O16H8 | 15.995 | 10 | −163371.47941 | 6.9869 9.3754 | −0.217 | 0.0010 |
| Our DFT code | r2scan+rvv10 | 500 | K4Pb8Au4O16H8 | 15.992 | 10 | −163371.47941 | 6.9895 9.3772 | −0.213 | 0.0007 |
| Our DFT code | r2scan+rvv10 | 500 | K4Pb8Au4O16H8 | 15.958 | 10 | −163371.52096 | 7.0326 9.3892 | −0.137 | 0.0020 |
| Our DFT code | r2scan+rvv10 | 500 | K4Pb8Au4O16H8 | 15.966 | 10 | −163371.52098 | 7.0255 9.3840 | −0.149 | 0.0015 |
| Our DFT code | r2scan+rvv10 | 500 | K4Pb8Au4O16H8 | 15.968 | 10 | −163371.50191 | 7.0162 9.3874 | −0.168 | 0.0008 |
| Our DFT code | r2scan+rvv10 | 500 | K4Pb8Au4O16H8 | 15.976 | 10 | −163371.50193 | 7.0089 9.3823 | −0.181 | 0.0015 |
| Our DFT code | r2scan+rvv10 | 500 | K4Pb8Au4O16H8 | 15.984 | 10 | −163371.47938 | 6.9969 9.3828 | −0.201 | 0.0017 |
| Our DFT code | r2scan+rvv10 | 500 | K4Pb8Au4O16H8 | 15.991 | 10 | −163371.47941 | 6.9905 9.3780 | −0.211 | 0.0013 |
| Our DFT code | r2scan+rvv10 | 500 | K4Pb8Au4O16H8 | 16.004 | 10 | −163371.45285 | 6.9761 9.3753 | −0.235 | 0.0013 |
| Our DFT code | r2scan+rvv10 | 500 | K4Pb8Au4O16H8 | 16.015 | 10 | −163371.45288 | 6.9664 9.3681 | −0.248 | 0.0021 |
| Our DFT code | r2scan+rvv10 | 500 | K4Pb8Au4O16H8 | 16.036 | 10 | −163371.42196 | 6.9463 9.3596 | −0.283 | 0.0009 |
| Our DFT code | r2scan+rvv10 | 500 | K4Pb8Au4O16H8 | 16.045 | 10 | −163371.42199 | 6.9382 9.3535 | −0.296 | 0.0009 |
| Our DFT code | r2scan+rvv10 | 500 | K4Pb8Au4O16H8 | 16.074 | 10 | −163371.38607 | 6.9134 9.3399 | −0.334 | 0.0014 |
| Our DFT code | r2scan+rvv10 | 500 | K4Pb8Au4O16H8 | 16.082 | 10 | −163371.38608 | 6.9065 9.3347 | −0.343 | 0.0008 |
| Our DFT code | r2scan+rvv10 | 500 | K4Pb8Au4O16H8 | 16.116 | 10 | −163371.34430 | 6.8780 9.3162 | −0.386 | 0.0020 |
| Our DFT code | r2scan+rvv10 | 500 | K4Pb8Au4O16H8 | 16.127 | 10 | −163371.34433 | 6.8685 9.3086 | −0.400 | 0.0009 |
| Our DFT code | r2scan+rvv10 | 500 | K4Pb8Au4O16H8 | 16.171 | 10 | −163371.29666 | 6.8333 9.2828 | −0.451 | 0.0011 |
| Our DFT code | r2scan+rvv10 | 500 | K4Pb8Au4O16H8 | 16.214 | 10 | −163371.24248 | 6.8011 9.2578 | −0.494 | 0.0021 |
| Our DFT code | r2scan+rvv10 | 500 | K4Pb8Au4O16H8 | 16.234 | 10 | −163371.24257 | 6.7842 9.2439 | −0.519 | 0.0011 |
| Our DFT code | r2scan+rvv10 | 500 | K4Pb8Au4O16H8 | 16.295 | 10 | −163371.18198 | 6.7378 9.2056 | −0.583 | 0.0020 |
| Our DFT code | r2scan+rvv10 | 500 | K4Pb8Au4O16H8 | 16.354 | 10 | −163371.11500 | 6.6942 9.1680 | −0.639 | 0.0011 |
| Our DFT code | r2scan+rvv10 | 500 | K4Pb8Au4O16H8 | 16.576 | 10 | −163370.78513 | 6.5452 9.0332 | −0.807 | 0.0014 |
| Our DFT code | r2scan+rvv10 | 500 | K4Pb8Au4O16H8 | 16.636 | 10 | −163370.78585 | 6.4974 8.9903 | −0.881 | 0.0013 |
| Our DFT code | r2scan+rvv10 | 500 | K4Pb8Au4O16H8 | 16.898 | 10 | −163370.37193 | 6.3390 8.8324 | −1.045 | 0.0014 |
| Our DFT code | r2scan+rvv10 | 500 | K4Pb8Au4O16H8 | 16.915 | 10 | −163370.37207 | 6.3261 8.8179 | −1.064 | 0.0015 |
| Our DFT code | r2scan+rvv10 | 500 | K4Pb8Au4O16H8 | 17.176 | 10 | −163369.89867 | 6.1922 8.6485 | −1.179 | 0.0031 |
| Our DFT code | r2scan+rvv10 | 500 | K4Pb8Au4O16H8 | 17.189 | 10 | −163369.89884 | 6.1805 8.6401 | −1.194 | 0.0033 |
| Our DFT code | r2scan+rvv10 | 500 | K4Pb8Au4O16H8 | 17.445 | 10 | −163369.38671 | 6.0613 8.4644 | −1.296 | 0.0075 |
| Our DFT code | r2scan+rvv10 | 500 | K4Pb8Au4O16H8 | 17.684 | 10 | −163368.84652 | 5.9545 8.3128 | −1.362 | 0.0041 |
| Our DFT code | r2scan+rvv10 | 500 | K4Pb8Au4O16H8 | 17.682 | 10 | −163368.84712 | 5.9582 8.3174 | −1.359 | 0.0072 |
| Our DFT code | r2scan+rvv10 | 500 | K4Pb8Au4O16H8 | 17.900 | 10 | −163368.54502 | 5.7051 8.1479 | −1.006 | 0.0044 |
| Our DFT code | r2scan+rvv10 | 500 | K4Pb8Au4O16H8 | 18.034 | 10 | −163368.56506 | 5.6419 8.0391 | −1.049 | 0.0030 |
| Our DFT code | r2scan+rvv10 | 500 | K4Pb8Au4O16H8 | 18.225 | 10 | −163368.72341 | 5.3036 7.8861 | −0.639 | 0.0075 |
| Our DFT code | r2scan+rvv10 | 500 | K4Pb8Au4O16H8 | 18.358 | 10 | −163368.71456 | 5.2852 7.8107 | −0.807 | 0.0058 |
| Our DFT code | r2scan+rvv10 | 500 | K4Pb8Au4O16H8 | 18.199 | 10 | −163368.73358 | 5.3502 7.8977 | −0.613 | 0.0124 |
| Our DFT code | r2scan+rvv10 | 500 | K4Pb8Au4O16H8 | 18.150 | 10 | −163368.73598 | 5.3846 7.9261 | −0.576 | 0.0118 |
| Our DFT code | r2scan+rvv10 | 500 | K4Pb8Au4O16H8 | 18.064 | 10 | −163368.73858 | 5.4431 7.9829 | −0.510 | 0.0054 |
| Our DFT code | r2scan+rvv10 | 500 | K4Pb8Au4O16H8 | 18.065 | 10 | −163368.73914 | 5.4476 7.9844 | −0.523 | 0.0054 |
| Our DFT code | r2scan+rvv10 | 500 | K4Pb8Au4O16H8 | 18.075 | 10 | −163368.73913 | 5.4422 7.9794 | −0.540 | 0.0102 |
| Our DFT code | r2scan+rvv10 | 500 | K4Pb8Au4O16H8 | 17.565 | 10 | −163369.11955 | 6.0089 8.3892 | −1.330 | 0.0022 |
| Our DFT code | r2scan+rvv10 | 500 | K4Pb8Au4O16H8 | 17.793 | 10 | −163368.57222 | 5.9081 8.2487 | −1.371 | 0.0055 |
| Our DFT code | r2scan+rvv10 | 500 | K4Pb8Au4O16H8 | 17.802 | 10 | −163368.77242 | 5.7454 8.2387 | −1.020 | 0.0078 |
| Our DFT code | r2scan+rvv10 | 500 | K4Pb8Au4O16H8 | 17.897 | 10 | −163368.77077 | 5.7072 8.1768 | −1.091 | 0.0098 |
| Our DFT code | r2scan+rvv10 | 500 | K4Pb8Au4O16H8 | 17.857 | 10 | −163368.77566 | 5.7171 8.2009 | −1.060 | 0.0047 |
| Our DFT code | r2scan+rvv10 | 500 | K4Pb8Au4O16H8 | 17.860 | 10 | −163368.78215 | 5.6628 8.1972 | −1.032 | 0.0060 |
| Our DFT code | r2scan+rvv10 | 500 | K4Pb8Au4O16H8 | 17.870 | 10 | −163368.79942 | 5.5259 8.1279 | −0.708 | 0.0013 |
| Our DFT code | r2scan+rvv10 | 500 | K4Pb8Au4O16H8 | 17.863 | 10 | −163368.79497 | 5.5443 8.0742 | −0.711 | 0.0061 |
| Our DFT code | r2scan+rvv10 | 500 | K4Pb8Au4O16H8 | 17.908 | 10 | −163368.82898 | 5.5318 8.0857 | −0.714 | 0.0026 |
| Our DFT code | r2scan+rvv10 | 500 | K4Pb8Au4O16H8 | 17.939 | 10 | −163368.83573 | 5.5297 8.0632 | −0.735 | 0.0061 |
| Our DFT code | r2scan+rvv10 | 500 | K4Pb8Au4O16H8 | 17.969 | 10 | −163368.83681 | 5.5179 8.0425 | −0.769 | 0.0127 |
| Our DFT code | r2scan+rvv10 | 500 | K4Pb8Au4O16H8 | 17.624 | 10 | −163368.98371 | 5.9845 8.3532 | −1.347 | 0.0061 |
| Our DFT code | r2scan+rvv10 | 500 | K4Pb8Au4O16H8 | 17.738 | 10 | −163368.70970 | 5.9330 8.2836 | −1.378 | 0.0074 |
| Our DFT code | r2scan+rvv10 | 500 | K4Pb8Au4O16H8 | 17.740 | 10 | −163368.71000 | 5.9350 8.2845 | −1.375 | 0.0046 |
